# A shear to the peak of the stress for S1: Y2Ta2Po

Its self-consistent runs. More runs aren't shown, and the results use them
| Program | Functional | Cutoff (eV) | Cell | Å³/atom | k-points | Energy (eV) | Pressure (GPa) | Largest force (eV/Å) |
| --- | --- | --- | --- | --- | --- | --- | --- | --- |
| Our DFT code | r2scan+rvv10 | 500 | Y4Ta4Po2 | 26.615 | 92 | −89006.26293 | −0.795 | 0.0010 |
| Our DFT code | r2scan+rvv10 | 500 | Y4Ta4Po2 | 26.615 | 92 | −89006.25779 | −0.828 | 0.0019 |
| Our DFT code | r2scan+rvv10 | 500 | Y4Ta4Po2 | 26.615 | 92 | −89006.26302 | −0.652 | 0.0017 |
| Our DFT code | r2scan+rvv10 | 500 | Y4Ta4Po2 | 26.359 | 92 | −89006.27165 | 0.001 | 0.0005 |
| Our DFT code | r2scan+rvv10 | 500 | Y4Ta4Po2 | 26.380 | 92 | −89006.18611 | 0.138 | 0.0011 |
| Our DFT code | r2scan+rvv10 | 500 | Y4Ta4Po2 | 26.440 | 92 | −89006.18709 | −0.005 | 0.0017 |
| Our DFT code | r2scan+rvv10 | 500 | Y4Ta4Po2 | 26.548 | 92 | −89005.92696 | 0.432 | 0.0004 |
| Our DFT code | r2scan+rvv10 | 500 | Y4Ta4Po2 | 26.730 | 92 | −89005.93429 | 0.071 | 0.0010 |
| Our DFT code | r2scan+rvv10 | 500 | Y4Ta4Po2 | 26.766 | 92 | −89005.93497 | 0.002 | 0.0011 |
| Our DFT code | r2scan+rvv10 | 500 | Y4Ta4Po2 | 27.087 | 92 | −89005.63303 | 0.865 | 0.0046 |
| Our DFT code | r2scan+rvv10 | 500 | Y4Ta4Po2 | 27.502 | 92 | −89005.65739 | 0.145 | 0.0071 |
| Our DFT code | r2scan+rvv10 | 500 | Y4Ta4Po2 | 27.559 | 92 | −89005.65877 | −0.011 | 0.0011 |
| Our DFT code | r2scan+rvv10 | 500 | Y4Ta4Po2 | 26.603 | 92 | −89006.07704 | −0.094 | 0.0008 |
| Our DFT code | r2scan+rvv10 | 500 | Y4Ta4Po2 | 26.564 | 92 | −89006.07734 | −0.009 | 0.0020 |
| Our DFT code | r2scan+rvv10 | 500 | Y4Ta4Po2 | 26.927 | 92 | −89005.77922 | 0.335 | 0.0022 |
| Our DFT code | r2scan+rvv10 | 500 | Y4Ta4Po2 | 27.093 | 92 | −89005.78438 | 0.052 | 0.0102 |
| Our DFT code | r2scan+rvv10 | 500 | Y4Ta4Po2 | 27.117 | 92 | −89005.78475 | 0.010 | 0.0083 |
| Our DFT code | r2scan+rvv10 | 500 | Y4Ta4Po2 | 26.665 | 92 | −89006.00915 | −0.040 | 0.0043 |
| Our DFT code | r2scan+rvv10 | 500 | Y4Ta4Po2 | 26.647 | 92 | −89006.00913 | 0.013 | 0.0044 |
| Our DFT code | r2scan+rvv10 | 500 | Y4Ta4Po2 | 26.942 | 92 | −89005.85860 | −0.040 | 0.0064 |
| Our DFT code | r2scan+rvv10 | 500 | Y4Ta4Po2 | 26.923 | 92 | −89005.85858 | 0.014 | 0.0060 |
